# Thermoelectric transport: LiErAlPbBr9, polymorph S9

The nominal charges in LiErAlPbBr9 are Li +1, Er +3, Al +3, Pb +2 and Br -1.

Seebeck coefficient from the bands alone at 300 K, by net doping, for S9 with a gap of 3.86 eV, in μV/K (VASP, r²SCAN without spin–orbit coupling; BoltzTraP2; ± is the largest change with a tenth of the k-points left out)
| State | Carriers | 10¹⁸ per cm³ | 10¹⁹ | 10²⁰ | 10¹⁹, with the rate following the density of states |
| --- | --- | --- | --- | --- | --- |
| S9 | holes (too heavy for band transport) | +616 | +417 ± 1 | +214 | +418 |
| S9 | electrons | −524 | −327 ± 1 | −140 | −272 |

No power factor or zT
Neither is given for holes and electrons, since their scattering wasn't calculated.
